# Local structure and the atoms' vibrations: TiMn2Se4O2, polymorph S12

The nominal charges in TiMn2Se4O2 are Ti +4, Mn +4, Se -2 and O -2.

Local structure and the atoms' vibrations of polymorph S12: near contacts, from the learned potential's harmonic phonons
| Pair | Contacts in the primitive cell | Mean length (Å) | Static variance (Å²) | Thermal σ² at 20 K (Å²) | At 300 K | Range of lengths (Å) | Range of σ² at 300 K |
| --- | --- | --- | --- | --- | --- | --- | --- |
| Ti–O | 16 | 1.906 | 0.0046 | 0.0029 | 0.0041 | 1.807 to 1.998 | 0.0028 to 0.0052 |
| Mn–O | 8 | 2.042 | 0.0000 | 0.0030 | 0.0047 | 2.037 to 2.047 | 0.0046 to 0.0048 |
| Ti–Se | 8 | 2.751 | 0.0006 | 0.0031 | 0.0093 | 2.727 to 2.775 | 0.0088 to 0.0099 |
| Mn–Se | 40 | 2.763 | 0.0199 | 0.0036 | 0.0135 | 2.594 to 2.992 | 0.0064 to 0.0248 |
| Se–Se | 8 | 2.410 | 0.0007 | 0.0018 | 0.0037 | 2.385 to 2.436 | 0.0031 to 0.0044 |

The atoms' vibrations in S12, where β is the reduced partition function ratio for a nominal isotope one unit heavier than the element's mean mass
| Element | Kinetic energy at 300 K (meV) | Mean force constant (N/m) | 1000 ln β per mass unit at 300 K | At 600 K |
| --- | --- | --- | --- | --- |
| O | 53.56 | 212 | 33.63 | 9.18 |
| Ti | 46.79 | 332 | 6.34 | 1.69 |
| Mn | 40.84 | 92 | 1.43 | 0.36 |
| Se | 40.51 | 110 | 0.84 | 0.21 |

Limits and warnings
The motion is harmonic, so the peaks are symmetric. These values have no error bar of their own.
The potential has no spins, so magnetic order, its heat capacity and its coupling to the lattice are left out.
For Mn in S12 44% of the rms force isn't harmonic at 600 K, so that element's motion is rough from there.
No separate long-range electric term is added to the phonons, so the splitting of longitudinal from transverse optical modes is missing at Γ and rough near it.

Wall time and hardware
The phonons, the pair distributions and the neutron spectra together, in the learned potential, for S12 (36 atoms in the cell): 38 s on one H100 and 20 CPU cores, both shared with up to five other calculations.
